# Photoelasticity for S4: Sr2HSN

Its self-consistent runs, the preliminary ones and those for corrections included. Energies and band edges depend on the cutoff and k-points, and different programs and functionals share no zero. A gap that is reported also takes in k-points off these meshes
| Program | Functional | Cutoff (eV) | Cell | Å³/atom | k-points | Energy (eV) | Band edges on its mesh (eV) | Pressure (GPa) | Largest force (eV/Å) |
| --- | --- | --- | --- | --- | --- | --- | --- | --- | --- |
| VASP | r2scan+rvv10 | 600 | Sr4N2H2S2 | 19.283 | 16 | −133.71084 |  | −0.207 | 0.0269 |
| Our DFT code | r2scan+rvv10 | 500 | Sr4N2H2S2 | 19.283 | 16 | −16840.87494 | 6.2545 9.1340 | −0.253 | 0.0370 |
| Our DFT code | r2scan+rvv10 | 500 | Sr4N2H2S2 | 19.202 | 16 | −16840.87727 | 6.3032 9.1576 | 0.007 | 0.0057 |
| Our DFT code | r2scan+rvv10 | 500 | Sr4N2H2S2 | 19.202 | 45 | −16840.87796 | 6.3032 9.1576 | 0.007 | 0.0064 |
| Our DFT code | r2scan+rvv10 | 500 | Sr4N2H2S2 | 19.202 | 16 | −16840.87727 | 6.3033 9.1576 |  |  |
| Our DFT code | r2scan+rvv10 | 500 | Sr4N2H2S2 | 19.202 | 24 | −16840.87791 |  |  | 0.0064 |
| Our DFT code | r2scan | 500 | Sr4N2H2S2 | 19.202 | 46 | −16848.31592 | 6.3236 9.2202 |  |  |
| Our DFT code | r2scan+rvv10 | 500 | Sr4N2H2S2 | 19.202 | 24 | −16840.87746 |  | 0.009 | 0.0064 |
| Our DFT code | r2scan+rvv10 | 500 | Sr4N2H2S2 | 19.488 | 32 | −16840.85266 |  | −0.911 | 0.1218 |
| Our DFT code | r2scan+rvv10 | 500 | Sr4N2H2S2 | 18.912 | 32 | −16840.85078 |  | 1.004 | 0.1095 |
| Our DFT code | r2scan+rvv10 | 500 | Sr4N2H2S2 | 19.488 | 32 | −16840.85088 |  | −0.853 | 0.3252 |
| Our DFT code | r2scan+rvv10 | 500 | Sr4N2H2S2 | 18.912 | 32 | −16840.84919 |  | 0.958 | 0.3299 |
| Our DFT code | r2scan+rvv10 | 500 | Sr4N2H2S2 | 19.488 | 30 | −16840.84021 |  | −1.015 | 0.4390 |
| Our DFT code | r2scan+rvv10 | 500 | Sr4N2H2S2 | 18.912 | 30 | −16840.83708 |  | 1.301 | 0.4670 |
| Our DFT code | r2scan | 500 | Sr4N2H2S2 | 19.202 | 68 | −16848.31593 | 6.3236 9.2202 |  |  |
| Our DFT code | r2scan | 500 | Sr4N2H2S2 | 19.488 | 68 | −16848.30955 | 6.2038 9.0793 |  |  |
| Our DFT code | r2scan | 500 | Sr4N2H2S2 | 18.912 | 68 | −16848.27936 | 6.4654 9.3683 |  |  |
| Our DFT code | r2scan | 500 | Sr4N2H2S2 | 19.488 | 68 | −16848.30696 | 6.1619 9.0777 |  |  |
| Our DFT code | r2scan | 500 | Sr4N2H2S2 | 18.912 | 68 | −16848.27756 | 6.5122 9.3668 |  |  |
| Our DFT code | r2scan | 500 | Sr4N2H2S2 | 19.488 | 68 | −16848.30351 | 6.1763 9.1196 |  |  |
| Our DFT code | r2scan | 500 | Sr4N2H2S2 | 18.912 | 68 | −16848.27155 | 6.4854 9.3281 |  |  |
